# Excerpts of the magnetic runs: YbTi6CoSbAuF36 (part 1 of 3)

The nominal charges in YbTi6CoSbAuF36 are Yb +3, Ti +4, Co +3, Sb +3, Au +3 and F -1.

Starting structure, polymorph F1 (state F1-2), whose run in r²SCAN+rVV10 took no ionic step
atoms  volume (Å³ an atom)
46     14.522

Our DFT code, linear response in r²SCAN+U, polymorph F1, in a first state, with U in = Au 4.0 eV, Co 4.0 eV, Yb 4.0 eV, cell repeated 2×1×1
Crystal: 92 atoms, lattice volume = 1336.001 Å³
Co (atom 42 and its equivalents): n₀ = 7.1246, χ₀ = -0.0332 eV⁻¹, χ = -0.0291 eV⁻¹, U = 4.248 eV
Yb (atom 44 and its equivalents): n₀ = 12.9773, χ₀ = -0.0088 eV⁻¹, χ = -0.0086 eV⁻¹, U = 2.751 eV
Au (atom 45 and its equivalents): n₀ = 9.1848, χ₀ = -0.0686 eV⁻¹, χ = -0.0634 eV⁻¹, U = 1.202 eV

Mean energy of the shell's filled levels (eV), polymorph F1, and the U at which r²SCAN+U meets HSE06: U in + (HSE06 − at U in) / (at U in + 1 − at U in)
element  measured from                      HSE06   at U in  at U in + 1  U (eV)
Yb       the mean of the filled F p levels  -0.541  -0.904   -1.448       3.33

Our DFT code, linear response in r²SCAN+U, polymorph F1, in the lowest state of the search below, with U in = Au 1.2 eV, Co 4.25 eV, Yb 3.33 eV, cell repeated 2×1×1
Crystal: 92 atoms, lattice volume = 1336.001 Å³
Co (atom 42 and its equivalents): n₀ = 7.1224, χ₀ = -0.0321 eV⁻¹, χ = -0.0283 eV⁻¹, U = 4.186 eV
Yb (atom 44 and its equivalents): n₀ = 12.9787, χ₀ = -0.0100 eV⁻¹, χ = -0.0099 eV⁻¹, U = 1.656 eV
Au (atom 45 and its equivalents): n₀ = 9.1870, χ₀ = -0.0837 eV⁻¹, χ = -0.0749 eV⁻¹, U = 1.414 eV

Mean energy of the shell's filled levels (eV), polymorph F1, and the U at which r²SCAN+U meets HSE06: U in + (HSE06 − at U in) / (at U in + 1 − at U in)
element  measured from                      HSE06   at U in  at U in + 1  U (eV)
Yb       the mean of the filled F p levels  -0.541  -0.547   -1.078       3.32

U by element, polymorph F1. The U used comes from the state before the last search, as the mean over that element's sites, and the last column is how far it moves when recalculated in that search's lowest state
element  U used (eV)  from              change (eV)
Au       1.2          linear response   0.21
Co       4.25         linear response   -0.06
Yb       3.33         matched to HSE06  -0.01

Occupation-matrix control in r²SCAN+U, polymorph F1, Co with 7 electrons: 12 of 12 starts converged (the shell has 10 high-spin fillings), and the lowest 10 are listed
start                            above lowest (eV an ion)  gap (eV)  moments (μB)
↑ z2 xz yz x2-y2 xy, ↓ x2-y2 xy  0.0000                    1.37      Co +2.66 Yb +0.99 Au -0.60
↑ z2 xz yz x2-y2 xy, ↓ xz x2-y2  0.0004                    1.37      Co +2.66 Yb +0.99 Au +0.60
↑ z2 xz yz x2-y2 xy, ↓ yz x2-y2  0.0004                    1.37      Co +2.66 Yb +0.99 Au +0.60
↑ z2 xz yz x2-y2 xy, ↓ z2 yz     0.0005                    1.37      Co +2.66 Yb +0.99 Au +0.60
↑ z2 xz yz x2-y2 xy, ↓ yz xy     0.2149                    1.38      Co +2.65 Yb +0.99 Au +0.60
↑ z2 xz yz x2-y2 xy, ↓ xz xy     0.2172                    1.38      Co +2.66 Yb +0.99 Au +0.60
↑ z2 xz yz x2-y2 xy, ↓ xz yz     0.2389                    1.34      Co +2.66 Yb +0.99 Au +0.60
↑ z2 xz yz x2-y2 xy, ↓ z2 xz     0.6020                    1.37      Co +2.66 Yb +0.99 Au -0.60
↑ z2 xz yz x2-y2 xy, ↓ z2 xy     1.0824                    1.36      Co +0.88 Yb +0.99 Au -0.60
↑ z2 xz yz x2-y2 xy, ↓ z2 x2-y2  1.3609                    1.31      Co +2.66 Yb -0.99 Au +0.60

Occupation-matrix control in r²SCAN+U, polymorph F1, Yb with 13 electrons: 11 of 11 starts converged (its two orbital bases give 11 distinct high-spin fillings), and the lowest 10 are listed.
  
start                                                                                     above lowest (eV an ion)  gap (eV)  moments (μB)
↑ z3 xz2 yz2 z(x2-y2) xyz x(x2-3y2) y(3x2-y2), ↓ z3 yz2 z(x2-y2) xyz x(x2-3y2) y(3x2-y2)  0.0000                    1.37      Co +2.66 Yb +0.99 Au -0.60
↑ x3 y3 z3 x(y2-z2) y(z2-x2) z(x2-y2) xyz, ↓ x3 y3 z3 x(y2-z2) z(x2-y2) xyz               0.0000                    1.37      Co +2.66 Yb +0.99 Au -0.60
↑ x3 y3 z3 x(y2-z2) y(z2-x2) z(x2-y2) xyz, ↓ x3 y3 z3 x(y2-z2) y(z2-x2) z(x2-y2)          0.0000                    1.37      Co +2.66 Yb -0.99 Au -0.60
↑ z3 xz2 yz2 z(x2-y2) xyz x(x2-3y2) y(3x2-y2), ↓ z3 xz2 yz2 z(x2-y2) xyz y(3x2-y2)        0.0005                    1.37      Co +2.66 Yb +0.99 Au +0.60
↑ x3 y3 z3 x(y2-z2) y(z2-x2) z(x2-y2) xyz, ↓ x3 y3 x(y2-z2) y(z2-x2) z(x2-y2) xyz         0.0015                    1.37      Co +2.66 Yb +0.99 Au +0.60
↑ x3 y3 z3 x(y2-z2) y(z2-x2) z(x2-y2) xyz, ↓ x3 z3 x(y2-z2) y(z2-x2) z(x2-y2) xyz         0.0022                    1.37      Co +2.66 Yb +0.99 Au -0.60
↑ z3 xz2 yz2 z(x2-y2) xyz x(x2-3y2) y(3x2-y2), ↓ z3 xz2 yz2 z(x2-y2) xyz x(x2-3y2)        0.0075                    1.36      Co +2.66 Yb +0.99 Au +0.60
↑ x3 y3 z3 x(y2-z2) y(z2-x2) z(x2-y2) xyz, ↓ x3 y3 z3 y(z2-x2) z(x2-y2) xyz               0.0146                    1.35      Co +2.66 Yb +0.99 Au +0.60
↑ z3 xz2 yz2 z(x2-y2) xyz x(x2-3y2) y(3x2-y2), ↓ z3 xz2 z(x2-y2) xyz x(x2-3y2) y(3x2-y2)  0.0280                    1.34      Co +2.66 Yb -0.99 Au +0.60
↑ x3 y3 z3 x(y2-z2) y(z2-x2) z(x2-y2) xyz, ↓ x3 y3 z3 x(y2-z2) y(z2-x2) xyz               0.0291                    1.34      Co +2.66 Yb -0.99 Au +0.60

Occupation-matrix control in r²SCAN+U, polymorph F1, Au with 9 electrons: 5 of 5 starts converged (the shell has 5 high-spin fillings), and the lowest 5 are listed
start                                  above lowest (eV an ion)  gap (eV)  moments (μB)
↑ z2 xz yz x2-y2 xy, ↓ z2 yz x2-y2 xy  0.0000                    1.37      Co +2.66 Yb +0.99 Au -0.60
↑ z2 xz yz x2-y2 xy, ↓ z2 xz x2-y2 xy  0.0000                    1.37      Co +2.66 Yb -0.99 Au -0.60
↑ z2 xz yz x2-y2 xy, ↓ z2 xz yz xy     0.0005                    1.37      Co +2.66 Yb +0.99 Au +0.60
↑ z2 xz yz x2-y2 xy, ↓ z2 xz yz x2-y2  0.0157                    1.35      Co +2.66 Yb -0.99 Au +0.60
↑ z2 xz yz x2-y2 xy, ↓ xz yz x2-y2 xy  1.0624                    1.38      Co -0.89 Yb +0.99 Au -0.60

U-ramping in r²SCAN+U, polymorph F1
share of U  E (eV)        gap (eV)
0           -82821.84107  0.088
0.1         -82821.73225  0.1
0.2         -82821.63282  0.117
0.4         -82821.46543  0.294
0.6         -82821.31437  0.69
0.8         -82821.1718   1.028
1           -82821.03538  1.371

The routes to the ground state at that U, polymorph F1. Each is named for its start, which the run is free to leave. The fillings tried have the nominal charge's count of electrons, or one within an electron of it. Where none of them beat the state that the search began with, an element's lowest filling is that state's
route                          E (eV)        gap (eV)  moments (μB)
lowest of all                  -82821.03715  1.37      Co +2.66 Yb +0.99 Au -0.60
each element's lowest filling  -82821.03669  1.37      Co +2.66 Yb +0.99 Au +0.60
Our code's search              -82821.03703  1.37      Co +2.66 Yb +0.99 Au -0.60
U-ramping                      -82821.03538  1.371     Co +2.66 Yb +0.99 Au -0.60

Unlike fillings after relaxation of the cell and atoms in r²SCAN+U+D4, polymorph F1. The spin orders are calculated on filling 2
state      atoms  volume (Å³ an atom)  space group  E (eV)        gap (eV)  moments (μB)
filling 1  46     14.694               P1           -82823.03972  1.421     Co +2.66 Yb +0.99 Au +0.61
filling 2  46     14.694               P1           -82823.03974  1.422     Co +2.66 Yb +0.99 Au +0.61
filling 3  46     14.673               P1           -82822.83792  1.407     Co +2.65 Yb +0.99 Au +0.61

The same in HSE06+D4, polymorph F1
state      E (eV)        gap (eV)  moments (μB)
filling 2  -82692.07442  3.022     Co +2.65 Yb +0.99 Au +0.63
filling 3  -82692.02242  2.915     Co +2.65 Yb +0.99 Au +0.63

The primitive cell to which the supercells and wavevectors below refer, and its spins, polymorph F1
a =   5.4133   0.0066   0.0136  (Å; length 5.413)
b =  -0.4016  11.5333  -0.0069  (Å; length 11.540)
c =  -1.0597  -4.1490  10.8250  (Å; length 11.641)
element  fractional position   moment (μB)
Co       0.4611 0.6372 0.4447  +2.66
Yb       0.9733 0.0553 0.1314  +0.99
Au       0.4329 0.4243 0.8315  +0.61

Collinear spin orders in r²SCAN+U, polymorph F1, with the occupation matrices held (which in tests changed such energies by up to about a third): the lowest 14 of 32, each against parallel spins in its own supercell (rows of the matrix on the primitive cell)
supercell    spins   above parallel (meV a primitive cell)  gap (eV)
100/011/002  uddduu  -0.402                                 1.43
100/020/001  uddduu  -0.397                                 1.42
100/010/001  uud     -0.396                                 1.42
100/010/002  uddduu  -0.396                                 1.42
100/010/002  uudddu  -0.395                                 1.42
100/010/001  udd     -0.388                                 1.42
100/020/001  uudddu  -0.387                                 1.42
100/011/002  uudddu  -0.382                                 1.43
101/011/002  uuuddu  -0.242                                 1.42
101/011/002  ududuu  -0.224                                 1.42
110/020/001  uuuddd  -0.199                                 1.46
101/011/002  uuuddd  -0.196                                 1.45
101/010/002  uuuddd  -0.190                                 1.45
110/020/001  uuudud  -0.190                                 1.45

The order that is called the lowest from here on, polymorph F1
uud in 100/010/001
It lies 0.006 meV a primitive cell above uddduu in 100/011/002, and is taken because a near-tie goes to the earlier supercell in a fixed list, and to parallel spins.

Heisenberg fit, E = −Σ J s·s′ over pairs of unit spins within 8.66 Å, polymorph F1: 32 orders, rms energy 0.251 meV, rms miss of an order that is left out 0.005 meV
pair   distance (Å)  pairs a cell  J (meV)  error (meV)
Au–Au  5.41–5.41     1             0.135    0.001
Au–Co  5.85–5.85     1             0.015    0.001
Au–Co  6.66–6.66     1             0.000    0.001
Au–Co  7.65–7.65     1             -0.212   0.001
Au–Co  8.22–8.29     2             0.000    0.001
Au–Co  8.61–8.61     1             0.000    0.001
Au–Yb  6.92–6.96     2             -0.001   0.001
Au–Yb  7.25–7.25     1             0.001    0.001
Au–Yb  7.50–7.50     1             -0.001   0.001
Au–Yb  7.87–7.87     1             -0.000   0.001
Au–Yb  8.58–8.58     1             -0.000   0.001
Co–Co  5.41–5.41     1             -0.018   0.001
Co–Yb  6.72–6.72     1             -0.005   0.001
Co–Yb  7.20–7.20     1             0.002    0.001
Co–Yb  7.43–7.59     2             0.002    0.001
Co–Yb  7.92–7.92     1             0.001    0.001
Co–Yb  8.46–8.46     1             -0.001   0.001
Yb–Yb  5.41–5.41     1             0.000    0.001

Our DFT code, HSE06, polymorph F1, the lowest order, run in supercell 100/010/001
Crystal: 46 atoms, lattice volume = 675.907 Å³
Magnetization: 3.0000 μB (201.0000 up, 198.0000 down)
Absolute magnetization: 5.1849 μB (∫|ρ↑−ρ↓|, with the PAW one-centre terms)
E sigma→0 (E₀):  -82688.231880 eV

Our DFT code, HSE06, polymorph F1, a rival (udd in 100/010/001), run in supercell 100/010/001
Crystal: 46 atoms, lattice volume = 675.907 Å³
Magnetization: 1.0000 μB (200.0000 up, 199.0000 down)
Absolute magnetization: 5.1849 μB (∫|ρ↑−ρ↓|, with the PAW one-centre terms)
E sigma→0 (E₀):  -82688.231880 eV

That rival above the lowest order, polymorph F1. It is the closest among the orders that fit one supercell with the lowest, kept their moments before the hybrid and differ from it in the fitted pairs' alignments. The hybrid's difference is rounded to a hundredth of a meV
functional  meV a primitive cell
r²SCAN+U    0.008
HSE06       -0.000
other orders that lie below that rival in r²SCAN+U and weren't run in HSE06: 4, the nearest within 0.001 meV of the lowest

Classical Monte Carlo on the fitted couplings, without anisotropy, polymorph F1. The order parameter m is the root of the spins' share in their strongest wavevector, and the other columns are the largest cell's. χ is from the net moment's mean square with nothing subtracted, so in a cell with a net moment it grows with the cell
T (K)   m, 384 spins  m, 1296 spins  m, 3456 spins  C (k_B a spin)  χ (μB/T a spin)  net moment / saturation  wavevector
0.0388  0.799         0.797          0.809          0.89            10.1             0.014                    0 0.5 0.5
0.0514  0.735         0.722          0.746          0.96            11.3             0.018                    0 0.5 0.5
0.0683  0.627         0.636          0.644          0.96            11.5             0.021                    0 0.5 0.5
0.0906  0.461         0.446          0.500          0.81            19.4             0.030                    0 0.5 0.5
0.12    0.369         0.287          0.270          0.72            14.7             0.030                    0 0.5 0.5
0.16    0.351         0.261          0.203          0.66            15.8             0.037                    0 0.375 0.5
0.212   0.335         0.229          0.163          0.56            8.21             0.030                    0 0.375 0.5

Peaks in that Monte Carlo, polymorph F1
spins  peak of m's variance (K)  maximum of smoothed C (K)  its height (k_B a spin)
384    0.07                      0.0552                     0.97
1296   0.09                      0.0416                     1.01
3456   0.1                       0.0552                     1.03
peak of m's variance for 8 sets of couplings drawn from the fit's errors, each cooled through half as many temperatures, 384 spins (K): 0.13, 0.07, 0.09, 0.14, 0.07, 0.07, 0.12, 0.09
their standard deviation (K): 0.03
m at the lowest temperature (0.0388 K), from the smallest cell to the largest: 0.799, 0.797, 0.809
the largest cell's strongest wavevector at the 14 temperatures below the peak: 0 0.5 0.5 at 14
its highest m there: 0.809

The lowest order after its own relaxation in r²SCAN+U+D4, polymorph F1
state         atoms  volume (Å³ an atom)  space group  E (eV)        gap (eV)  moments (μB)
lowest order  46     14.694               P1           -82823.04012  1.423     Co +2.66 Yb +0.99 Au -0.61



Our DFT code, the run with spin–orbit coupling, polymorph F1. Fully relativistic potentials give this energy a zero of its own.
  R²SCAN+U gives a shell that isn't half full too little orbital moment, in an f shell by several times, so its orbital and total
  moments here are unreliable
Magnetization: |M| = 1.1412 μB,  M = (+1.1412, -0.0059, -0.0030) μB
E sigma→0 (E₀):  -82753.962221 eV
--- Hubbard shell moments (per corrected site; Tr N in electrons; μ in μ_B) ---
  shell 0 (Co): Tr N=7.1190  μ_S=(+2.8435, -0.0000, -0.0000)  μ_L=(+0.0988, -0.0023, +0.0020)  μ=(+2.9423, -0.0024, +0.0020)
  shell 1 (Yb): Tr N=12.9791  μ_S=(-0.8941, -0.0004, +0.0008)  μ_L=(-0.6177, -0.0045, +0.0033)  μ=(-1.5118, -0.0050, +0.0041)
  shell 2 (Au): Tr N=9.1728  μ_S=(-0.6354, -0.0050, -0.0022)  μ_L=(-0.1622, -0.0473, -0.0260)  μ=(-0.7976, -0.0522, -0.0282)

Our DFT code, high-frequency dielectric tensor by linear response in HSE06, polymorph F1, and the hybrid's share of exact exchange
  2.294   -0.013    0.002
 -0.013    2.218   -0.070
  0.002   -0.070    2.250
3 / trace = 3 / 6.761 = 0.444


The lowest order's own cell after that relaxation, and its moments over 0.3 μB, polymorph F1
a =   5.4338  -0.1081  -0.0236  (Å; length 5.435)
b =  -0.6474  11.3058   0.1116  (Å; length 11.325)
c =  -1.0501  -3.9331  10.6949  (Å; length 11.443)
element  fractional position   moment (μB)
Co       0.4686 0.6417 0.4412  +2.70
Yb       0.0153 0.0694 0.1206  +1.00
Au       0.3996 0.4270 0.8405  -0.68

Starting structure, polymorph F2 (state F2-1), from a relaxation in r²SCAN+rVV10 that didn't meet its tolerances
atoms  volume (Å³ an atom)
46     14.331

Our DFT code, linear response in r²SCAN+U, polymorph F2, in a first state, with U in = Au 4.0 eV, Co 4.0 eV, Yb 4.0 eV, cell repeated 2×1×1
Crystal: 92 atoms, lattice volume = 1318.495 Å³
Co (atom 42 and its equivalents): n₀ = 7.1342, χ₀ = -0.0372 eV⁻¹, χ = -0.0316 eV⁻¹, U = 4.755 eV
Yb (atom 44 and its equivalents): n₀ = 12.9776, χ₀ = -0.0093 eV⁻¹, χ = -0.0091 eV⁻¹, U = 2.342 eV
Au (atom 45 and its equivalents): n₀ = 9.1792, χ₀ = -0.0640 eV⁻¹, χ = -0.0592 eV⁻¹, U = 1.266 eV

Mean energy of the shell's filled levels (eV), polymorph F2, and the U at which r²SCAN+U meets HSE06: U in + (HSE06 − at U in) / (at U in + 1 − at U in)
element  measured from                      HSE06  at U in  at U in + 1  U (eV)
Yb       the mean of the filled F p levels  -0.25  -0.601   -1.15        3.36

Our DFT code, linear response in r²SCAN+U, polymorph F2, in the lowest state of the search below, with U in = Au 1.27 eV, Co 4.75 eV, Yb 3.36 eV, cell repeated 2×1×1
Crystal: 92 atoms, lattice volume = 1318.495 Å³
Co (atom 42 and its equivalents): n₀ = 7.1297, χ₀ = -0.0337 eV⁻¹, χ = -0.0292 eV⁻¹, U = 4.567 eV
Yb (atom 44 and its equivalents): n₀ = 12.9791, χ₀ = -0.0105 eV⁻¹, χ = -0.0104 eV⁻¹, U = 1.486 eV
Au (atom 45 and its equivalents): n₀ = 9.1857, χ₀ = -0.0789 eV⁻¹, χ = -0.0704 eV⁻¹, U = 1.539 eV

Mean energy of the shell's filled levels (eV), polymorph F2, and the U at which r²SCAN+U meets HSE06: U in + (HSE06 − at U in) / (at U in + 1 − at U in)
element  measured from                      HSE06   at U in  at U in + 1  U (eV)
Yb       the mean of the filled F p levels  -0.248  -0.246   -0.797       3.36

U by element, polymorph F2. The U used comes from the state before the last search, as the mean over that element's sites, and the last column is how far it moves when recalculated in that search's lowest state
element  U used (eV)  from              change (eV)
Au       1.27         linear response   0.27
Co       4.75         linear response   -0.18
Yb       3.36         matched to HSE06  0.0

Occupation-matrix control in r²SCAN+U, polymorph F2, Co with 7 electrons: 12 of 12 starts converged (the shell has 10 high-spin fillings), and the lowest 10 are listed
start                            above lowest (eV an ion)  gap (eV)  moments (μB)
↑ z2 xz yz x2-y2 xy, ↓ x2-y2 xy  0.0000                    1.87      Co +2.63 Yb -0.99 Au +0.61
↑ z2 xz yz x2-y2 xy, ↓ z2 xz     0.0000                    1.87      Co +2.63 Yb -0.99 Au +0.61
↑ z2 xz yz x2-y2 xy, ↓ z2 xy     0.0002                    1.86      Co +2.63 Yb -0.99 Au -0.61
↑ z2 xz yz x2-y2 xy, ↓ z2 x2-y2  0.0002                    1.86      Co +2.63 Yb +0.99 Au +0.61
↑ z2 xz yz x2-y2 xy, ↓ z2 yz     0.0406                    1.86      Co +2.63 Yb +0.99 Au +0.61
↑ z2 xz yz x2-y2 xy, ↓ yz xy     0.1659                    1.86      Co +2.63 Yb +0.99 Au +0.61
↑ z2 xz yz x2-y2 xy, ↓ xz xy     0.1972                    1.87      Co +2.63 Yb -0.99 Au +0.61
↑ z2 xz yz x2-y2 xy, ↓ xz yz     0.2350                    1.86      Co +2.63 Yb +0.99 Au +0.61
↑ z2 xz yz x2-y2 xy, ↓ xz x2-y2  0.7228                    1.27      Co +2.63 Yb +0.99 Au +0.61
↑ z2 xz yz x2-y2 xy, ↓ yz x2-y2  0.7652                    1.18      Co +2.63 Yb +0.99 Au +0.61

Occupation-matrix control in r²SCAN+U, polymorph F2, Yb with 13 electrons: 11 of 11 starts converged (its two orbital bases give 11 distinct high-spin fillings), and the lowest 10 are listed.
  
start                                                                                     above lowest (eV an ion)  gap (eV)  moments (μB)
↑ x3 y3 z3 x(y2-z2) y(z2-x2) z(x2-y2) xyz, ↓ x3 z3 x(y2-z2) y(z2-x2) z(x2-y2) xyz         0.0000                    1.86      Co +2.63 Yb +0.99 Au -0.61
↑ x3 y3 z3 x(y2-z2) y(z2-x2) z(x2-y2) xyz, ↓ y3 z3 x(y2-z2) y(z2-x2) z(x2-y2) xyz         0.0001                    1.87      Co +2.63 Yb -0.99 Au +0.61
↑ z3 xz2 yz2 z(x2-y2) xyz x(x2-3y2) y(3x2-y2), ↓ z3 yz2 z(x2-y2) xyz x(x2-3y2) y(3x2-y2)  0.0001                    1.86      Co +2.63 Yb +0.99 Au +0.61
↑ x3 y3 z3 x(y2-z2) y(z2-x2) z(x2-y2) xyz, ↓ x3 y3 z3 y(z2-x2) z(x2-y2) xyz               0.0014                    1.86      Co +2.63 Yb -0.99 Au -0.61
↑ z3 xz2 yz2 z(x2-y2) xyz x(x2-3y2) y(3x2-y2), ↓ z3 xz2 yz2 z(x2-y2) xyz y(3x2-y2)        0.0027                    1.86      Co +2.63 Yb -0.99 Au +0.61
↑ z3 xz2 yz2 z(x2-y2) xyz x(x2-3y2) y(3x2-y2), ↓ z3 xz2 yz2 z(x2-y2) xyz x(x2-3y2)        0.0050                    1.87      Co +2.63 Yb -0.99 Au +0.61
↑ z3 xz2 yz2 z(x2-y2) xyz x(x2-3y2) y(3x2-y2), ↓ z3 xz2 z(x2-y2) xyz x(x2-3y2) y(3x2-y2)  0.0369                    1.87      Co +2.63 Yb +0.99 Au +0.61
↑ x3 y3 z3 x(y2-z2) y(z2-x2) z(x2-y2) xyz, ↓ x3 y3 x(y2-z2) y(z2-x2) z(x2-y2) xyz         0.0435                    1.87      Co +2.63 Yb -0.99 Au +0.61
↑ x3 y3 z3 x(y2-z2) y(z2-x2) z(x2-y2) xyz, ↓ x3 y3 z3 x(y2-z2) z(x2-y2) xyz               0.0691                    1.86      Co +2.63 Yb +0.99 Au +0.61
↑ x3 y3 z3 x(y2-z2) y(z2-x2) z(x2-y2) xyz, ↓ x3 y3 z3 x(y2-z2) y(z2-x2) xyz               0.4701                    0.00      Co +2.63 Yb -0.99 Au +0.00

Occupation-matrix control in r²SCAN+U, polymorph F2, Au with 9 electrons: 5 of 5 starts converged (the shell has 5 high-spin fillings), and the lowest 5 are listed
start                                  above lowest (eV an ion)  gap (eV)  moments (μB)
↑ z2 xz yz x2-y2 xy, ↓ z2 yz x2-y2 xy  0.0000                    1.86      Co +2.63 Yb -0.99 Au +0.61
↑ z2 xz yz x2-y2 xy, ↓ z2 xz x2-y2 xy  0.0046                    1.86      Co +2.63 Yb +0.99 Au +0.61
↑ z2 xz yz x2-y2 xy, ↓ z2 xz yz xy     0.0047                    1.86      Co +2.63 Yb +0.99 Au +0.61
↑ z2 xz yz x2-y2 xy, ↓ xz yz x2-y2 xy  0.0223                    1.86      Co +2.63 Yb +0.99 Au -0.61
↑ z2 xz yz x2-y2 xy, ↓ z2 xz yz x2-y2  0.0339                    1.86      Co +2.63 Yb -0.99 Au +0.61

U-ramping in r²SCAN+U, polymorph F2
share of U  E (eV)        gap (eV)
0           -82822.22272  0.09
0.1         -82822.09864  0.104
0.2         -82821.98698  0.125
0.4         -82821.79761  0.442
0.6         -82821.62463  1.146
0.8         -82821.46026  1.709
1           -82821.30648  1.859

The routes to the ground state at that U, polymorph F2. Each is named for its start, which the run is free to leave. The fillings tried have the nominal charge's count of electrons, or one within an electron of it. Where none of them beat the state that the search began with, an element's lowest filling is that state's
route                          E (eV)        gap (eV)  moments (μB)
lowest of all                  -82821.30798  1.866     Co +2.63 Yb -0.99 Au +0.61
each element's lowest filling  -82821.3078   1.86      Co +2.63 Yb +0.99 Au +0.61
Our code's search              -82821.30768  1.859     Co +2.63 Yb -0.99 Au -0.61
U-ramping                      -82821.30648  1.859     Co +2.63 Yb +0.99 Au +0.61

Unlike fillings after relaxation of the cell and atoms in r²SCAN+U+D4, polymorph F2. The spin orders are calculated on filling 1
state      atoms  volume (Å³ an atom)  space group  E (eV)        gap (eV)  moments (μB)
filling 1  46     14.822               P1           -82823.3644   1.931     Co +2.67 Yb +0.99 Au +0.61
filling 2  46     14.824               P1           -82823.36439  1.931     Co +2.67 Yb +0.99 Au +0.61
filling 3  46     14.829               P1           -82823.33293  1.933     Co +2.66 Yb +0.99 Au +0.61

The same in HSE06+D4, polymorph F2
state      E (eV)        gap (eV)  moments (μB)
filling 1  -82692.45735  2.546     Co +2.66 Yb +0.99 Au +0.63
filling 3  -82692.4323   2.529     Co +2.66 Yb +0.99 Au +0.63

The primitive cell to which the supercells and wavevectors below refer, and its spins, polymorph F2
a =   5.3865   0.0596   0.0149  (Å; length 5.387)
b =   2.7852  11.0120  -0.1613  (Å; length 11.360)
c =   0.8767   1.1588  11.5118  (Å; length 11.603)
element  fractional position   moment (μB)
Co       0.5770 0.9748 0.5302  +2.67
Yb       0.4394 0.3394 0.1852  +0.99
Au       0.4051 0.5571 0.7154  +0.61

Collinear spin orders in r²SCAN+U, polymorph F2, with the occupation matrices held (which in tests changed such energies by up to about a third): the lowest 14 of 32, each against parallel spins in its own supercell (rows of the matrix on the primitive cell)
supercell    spins   above parallel (meV a primitive cell)  gap (eV)
200/010/001  uuuddd  -1.334                                 2.08
101/011/002  ududud  -1.326                                 2.08
101/010/002  uudddu  -1.301                                 2.08
101/010/002  ududud  -1.298                                 2.08
101/011/002  uuudud  -1.281                                 2.08
101/010/002  uududu  -1.278                                 2.08
101/010/002  uuuddd  -1.270                                 2.08
101/010/002  uduudd  -1.266                                 2.08
200/010/001  uddduu  -1.264                                 2.08
101/011/002  uudddu  -1.260                                 2.08
101/011/002  uudduu  -1.248                                 2.08
200/010/001  uudddu  -1.239                                 2.08
200/010/001  ududud  -1.234                                 2.08
101/011/002  uddduu  -1.234                                 2.08

The order that is called the lowest from here on, polymorph F2
ududud in 101/011/002
It lies 0.008 meV a primitive cell above uuuddd in 200/010/001, and is taken because a near-tie goes to the earlier supercell in a fixed list, and to parallel spins.

Heisenberg fit, E = −Σ J s·s′ over pairs of unit spins within 8.45 Å, polymorph F2: 32 orders, rms energy 0.923 meV, rms miss of an order that is left out 0.004 meV
pair   distance (Å)  pairs a cell  J (meV)         error (meV)
Au–Au  5.39–5.39     1             -0.590          0.001
Au–Co  5.28–5.28     1             0.006           0.001
Au–Co  5.97–5.97     1             -0.010          0.001
Au–Co  6.98–6.98     1             0.000           0.001
Au–Co  8.22–8.22     1             0.000           0.001
Au–Yb  5.75–5.75     1             -0.006          0.001
Au–Yb  6.83–6.83     1             -0.001          0.000
Au–Yb  7.87–7.87     1             -0.019          0.006
Au–Yb  7.89–7.89     1             not determined
Au–Yb  8.10–8.10     1             -0.001          0.000
Co–Co  5.39–5.39     1             -0.010          0.001
Co–Yb  5.41–5.41     1             -0.001          0.000
Co–Yb  7.63–7.64     2             -0.009          0.000
Yb–Yb  5.39–5.39     1             0.000           0.001






The lowest order after its own relaxation in r²SCAN+U+D4, polymorph F2. A supercell has its own k-mesh, so this energy doesn't compare with the primitive cell's
state         atoms  volume (Å³ an atom)  space group  E (eV)         gap (eV)  moments (μB)
lowest order  92     14.822               P1           -165646.73106  2.077     Co +2.67,-2.67 Yb -0.99,+0.99 Au +0.61,-0.61



Our DFT code, the run with spin–orbit coupling, polymorph F2. Fully relativistic potentials give this energy a zero of its own.
  R²SCAN+U gives a shell that isn't half full too little orbital moment, in an f shell by several times, so its orbital and total
  moments here are unreliable
Magnetization: |M| = 0.0000 μB,  M = (-0.0000, -0.0000, +0.0000) μB
E sigma→0 (E₀):  -165508.555096 eV
--- Hubbard shell moments (per corrected site; Tr N in electrons; μ in μ_B) ---
  shell 0 (Co): Tr N=7.1192  μ_S=(+2.8420, -0.0001, +0.0000)  μ_L=(+0.0973, -0.0021, -0.0013)  μ=(+2.9393, -0.0022, -0.0013)
  shell 1 (Yb): Tr N=12.9798  μ_S=(-0.8923, +0.0000, +0.0007)  μ_L=(-0.5978, +0.0014, +0.0079)  μ=(-1.4901, +0.0015, +0.0086)
  shell 2 (Au): Tr N=9.1695  μ_S=(+0.6488, -0.0017, +0.0014)  μ_L=(+0.1785, -0.0158, +0.0118)  μ=(+0.8273, -0.0175, +0.0131)
  shell 3 (Co): Tr N=7.1192  μ_S=(-2.8420, +0.0001, -0.0000)  μ_L=(-0.0973, +0.0021, +0.0013)  μ=(-2.9393, +0.0022, +0.0013)
  shell 4 (Yb): Tr N=12.9798  μ_S=(+0.8923, -0.0000, -0.0007)  μ_L=(+0.5978, -0.0014, -0.0079)  μ=(+1.4901, -0.0015, -0.0086)
  (the other shells' lines are left out)

Our DFT code, high-frequency dielectric tensor by linear response in HSE06, polymorph F2, and the hybrid's share of exact exchange
  2.279    0.005    0.001
  0.005    2.209   -0.005
  0.001   -0.005    2.254
3 / trace = 3 / 6.743 = 0.445
Our DFT code warned that the k-mesh looks too coarse for this response.

On the structure relaxed in r2SCAN+EpsX+D4, polymorph F2 (92 atoms, P1, 14.613 Å³ an atom). The gaps are between the points of a coarse k-mesh, and so are upper limits
method and order                E (eV)         gap (eV)  net moment (μB)  moments (μB)
r2SCAN+EpsX+D4, lowest order    -165540.86651  6.882     0.0              Co +2.70,-2.70 Yb -1.00,+1.00 Au +0.69,-0.69
r2SCAN+EpsX+D4, parallel spins  -165540.86627  6.715     10.0             Co +2.70,+2.70 Yb +1.00,+1.00 Au +0.69,+0.69
HSE06+D4, lowest order          -165384.56459  2.694     0.0              Co +2.64,-2.64 Yb -0.99,+0.99 Au +0.63,-0.63

The lowest order's own cell after that relaxation, and its moments over 0.3 μB, polymorph F2
a =  10.7348   0.1580   0.0343  (Å; length 10.736)
b =   2.5517 -10.8749   0.2302  (Å; length 11.173)
c =   4.4841  -1.0196 -11.4401  (Å; length 12.330)
element  fractional position   moment (μB)
Co       0.0438 0.0231 0.4712  +2.70
Yb       0.4813 0.6630 0.8157  -1.00
Au       0.8380 0.4432 0.2834  +0.69
Co       0.5438 0.0231 0.4712  -2.70
Yb       0.9812 0.6630 0.8157  +1.00
Au       0.3380 0.4432 0.2834  -0.69

Starting structure, polymorph S22, from a relaxation in r²SCAN+rVV10 that didn't meet its tolerances
atoms  volume (Å³ an atom)
46     13.444

Our DFT code, linear response in r²SCAN+U, polymorph S22, in a first state, with U in = Au 4.0 eV, Co 4.0 eV, Yb 4.0 eV, cell repeated 2×1×1
Crystal: 92 atoms, lattice volume = 1236.853 Å³
Co (atom 42 and its equivalents): n₀ = 7.1449, χ₀ = -0.0381 eV⁻¹, χ = -0.0325 eV⁻¹, U = 4.559 eV
Yb (atom 44 and its equivalents): n₀ = 12.9764, χ₀ = -0.0086 eV⁻¹, χ = -0.0084 eV⁻¹, U = 3.083 eV
Au (atom 45 and its equivalents): n₀ = 9.1776, χ₀ = -0.0650 eV⁻¹, χ = -0.0600 eV⁻¹, U = 1.284 eV

Mean energy of the shell's filled levels (eV), polymorph S22, and the U at which r²SCAN+U meets HSE06: U in + (HSE06 − at U in) / (at U in + 1 − at U in)
element  measured from                      HSE06   at U in  at U in + 1  U (eV)
Yb       the mean of the filled F p levels  -0.524  -0.874   -1.415       3.35

Our DFT code, linear response in r²SCAN+U, polymorph S22, in the lowest state of the search below, with U in = Au 1.28 eV, Co 4.56 eV, Yb 3.35 eV, cell repeated 2×1×1
Crystal: 92 atoms, lattice volume = 1236.853 Å³
Co (atom 42 and its equivalents): n₀ = 7.1386, χ₀ = -0.0347 eV⁻¹, χ = -0.0301 eV⁻¹, U = 4.446 eV
Yb (atom 44 and its equivalents): n₀ = 12.9776, χ₀ = -0.0098 eV⁻¹, χ = -0.0096 eV⁻¹, U = 1.917 eV
Au (atom 45 and its equivalents): n₀ = 9.1812, χ₀ = -0.0800 eV⁻¹, χ = -0.0713 eV⁻¹, U = 1.531 eV

Mean energy of the shell's filled levels (eV), polymorph S22, and the U at which r²SCAN+U meets HSE06: U in + (HSE06 − at U in) / (at U in + 1 − at U in)
element  measured from                      HSE06   at U in  at U in + 1  U (eV)
Yb       the mean of the filled F p levels  -0.526  -0.517   -1.064       3.37

U by element, polymorph S22. The U used comes from the state before the last search, as the mean over that element's sites, and the last column is how far it moves when recalculated in that search's lowest state
element  U used (eV)  from              change (eV)
Au       1.28         linear response   0.25
Co       4.56         linear response   -0.11
Yb       3.35         matched to HSE06  0.02

Occupation-matrix control in r²SCAN+U, polymorph S22, Co with 7 electrons: 12 of 12 starts converged (the shell has 10 high-spin fillings), and the lowest 10 are listed. Heights are counted from the state that the search began with, which lies below them all
start                            above lowest (eV an ion)  gap (eV)  moments (μB)
↑ z2 xz yz x2-y2 xy, ↓ yz x2-y2  0.0026                    1.55      Co +2.58 Yb +0.99 Au +0.60
↑ z2 xz yz x2-y2 xy, ↓ x2-y2 xy  0.0105                    1.43      Co +2.58 Yb +0.99 Au +0.60
↑ z2 xz yz x2-y2 xy, ↓ z2 xy     0.0189                    1.50      Co +2.58 Yb +0.99 Au +0.60
↑ z2 xz yz x2-y2 xy, ↓ xz yz     0.0790                    1.52      Co +2.58 Yb +0.99 Au +0.60
↑ z2 xz yz x2-y2 xy, ↓ z2 x2-y2  0.0792                    1.52      Co +2.58 Yb +0.99 Au +0.60
↑ z2 xz yz x2-y2 xy, ↓ xz xy     0.2227                    1.29      Co +2.58 Yb +0.99 Au +0.60
↑ z2 xz yz x2-y2 xy, ↓ yz xy     0.2507                    1.29      Co +2.59 Yb +0.99 Au +0.60
↑ z2 xz yz x2-y2 xy, ↓ z2 yz     0.2507                    1.28      Co +2.59 Yb +0.99 Au +0.60
↑ z2 xz yz x2-y2 xy, ↓ xz x2-y2  0.7654                    0.46      Co +2.59 Yb +0.99 Au +0.60
↑ z2 xz yz x2-y2 xy, ↓ z2 xz     0.7656                    0.46      Co +2.59 Yb +0.99 Au +0.60

Occupation-matrix control in r²SCAN+U, polymorph S22, Yb with 13 electrons: 11 of 11 starts converged (its two orbital bases give 11 distinct high-spin fillings), and the lowest 10 are listed. Heights are counted from the state that the search began with, which lies below them all.
  
start                                                                                     above lowest (eV an ion)  gap (eV)  moments (μB)
↑ x3 y3 z3 x(y2-z2) y(z2-x2) z(x2-y2) xyz, ↓ x3 y3 z3 x(y2-z2) y(z2-x2) z(x2-y2)          0.0003                    1.53      Co +2.58 Yb +0.99 Au +0.60
↑ x3 y3 z3 x(y2-z2) y(z2-x2) z(x2-y2) xyz, ↓ x3 y3 z3 x(y2-z2) z(x2-y2) xyz               0.0260                    1.51      Co +2.58 Yb +0.99 Au +0.60
↑ z3 xz2 yz2 z(x2-y2) xyz x(x2-3y2) y(3x2-y2), ↓ z3 xz2 z(x2-y2) xyz x(x2-3y2) y(3x2-y2)  0.0260                    1.50      Co +2.58 Yb +0.99 Au +0.60
↑ x3 y3 z3 x(y2-z2) y(z2-x2) z(x2-y2) xyz, ↓ x3 y3 z3 x(y2-z2) y(z2-x2) xyz               0.0477                    1.48      Co +2.58 Yb +0.99 Au +0.60
↑ z3 xz2 yz2 z(x2-y2) xyz x(x2-3y2) y(3x2-y2), ↓ z3 yz2 z(x2-y2) xyz x(x2-3y2) y(3x2-y2)  0.0727                    1.46      Co +2.58 Yb +0.99 Au +0.60
↑ x3 y3 z3 x(y2-z2) y(z2-x2) z(x2-y2) xyz, ↓ x3 y3 z3 y(z2-x2) z(x2-y2) xyz               0.0730                    1.46      Co +2.58 Yb +0.99 Au +0.60
↑ x3 y3 z3 x(y2-z2) y(z2-x2) z(x2-y2) xyz, ↓ x3 y3 x(y2-z2) y(z2-x2) z(x2-y2) xyz         0.2052                    1.23      Co +2.58 Yb +0.99 Au +0.60
↑ x3 y3 z3 x(y2-z2) y(z2-x2) z(x2-y2) xyz, ↓ y3 z3 x(y2-z2) y(z2-x2) z(x2-y2) xyz         0.2122                    1.22      Co +2.58 Yb +0.99 Au +0.60
↑ x3 y3 z3 x(y2-z2) y(z2-x2) z(x2-y2) xyz, ↓ x3 z3 x(y2-z2) y(z2-x2) z(x2-y2) xyz         0.2183                    1.21      Co +2.58 Yb +0.99 Au +0.60
↑ z3 xz2 yz2 z(x2-y2) xyz x(x2-3y2) y(3x2-y2), ↓ z3 xz2 yz2 z(x2-y2) xyz x(x2-3y2)        0.3542                    0.87      Co +2.58 Yb +0.99 Au +0.60

Occupation-matrix control in r²SCAN+U, polymorph S22, Au with 9 electrons: 5 of 5 starts converged, and the lowest 5 end within 1 meV an ion of each other. Heights are counted from the state that the search began with, which lies below them all
above lowest (eV an ion)  gap (eV)  moments (μB)
0.0001                    1.53      Co +2.58 Yb +0.99 Au +0.60

U-ramping in r²SCAN+U, polymorph S22
share of U  E (eV)        gap (eV)
0           -82822.07907  0.056
0.1         -82821.9353   0.07
0.2         -82820.96042  0.1
0.4         -82820.72682  0.145
0.6         -82820.52631  0.687
0.8         -82820.33842  1.371
1           -82820.16024  1.781

The routes to the ground state at that U, polymorph S22. Each is named for its start, which the run is free to leave. The fillings tried have the nominal charge's count of electrons, or one within an electron of it. Where none of them beat the state that the search began with, an element's lowest filling is that state's
route                          E (eV)        gap (eV)  moments (μB)
lowest of all                  -82821.07821  1.585     Co +2.58 Yb +0.99 Au -0.60
each element's lowest filling  -82821.06329  1.529     Co +2.58 Yb +0.99 Au +0.60
Our code's search              -82821.07821  1.585     Co +2.58 Yb +0.99 Au -0.60
U-ramping                      -82820.16024  1.781     Co +0.87 Yb -0.99 Au -0.60

Unlike fillings after relaxation of the cell and atoms in r²SCAN+U+D4, polymorph S22. The spin orders are calculated on filling 1
state      atoms  volume (Å³ an atom)  space group  E (eV)        gap (eV)  moments (μB)
filling 1  46     13.908               P1           -82823.39421  1.942     Co +2.64 Yb +0.99 Au +0.61
filling 2  46     13.917               P1           -82823.37485  1.944     Co +2.64 Yb +0.99 Au +0.61
filling 3  46     13.902               P1           -82823.39431  1.942     Co +2.64 Yb -0.99 Au -0.61

The same in HSE06+D4, polymorph S22
state      E (eV)        gap (eV)  moments (μB)
filling 3  -82692.30314  2.224     Co +2.63 Yb -0.99 Au -0.63
filling 1  -82692.30332  2.23      Co +2.63 Yb +0.99 Au +0.63

The primitive cell to which the supercells and wavevectors below refer, and its spins, polymorph S22
a =   5.4490   0.0179   0.0100  (Å; length 5.449)
b =   1.3915  11.2843   0.0157  (Å; length 11.370)
c =   1.5487   5.3897  10.4182  (Å; length 11.832)
element  fractional position   moment (μB)
Co       0.9613 0.9836 0.8593  +2.64
Yb       0.3643 0.3459 0.1765  +0.99
Au       0.4227 0.6052 0.6233  +0.61

Collinear spin orders in r²SCAN+U, polymorph S22, with the occupation matrices held (which in tests changed such energies by up to about a third): the lowest 14 of 32, each against parallel spins in its own supercell (rows of the matrix on the primitive cell)
supercell    spins   above parallel (meV a primitive cell)  gap (eV)
101/010/002  uudddu  -1.187                                 2.08
101/011/002  ududud  -1.186                                 2.08
110/020/001  uuuddd  -1.186                                 2.08
200/010/001  uddduu  -1.183                                 2.08
110/020/001  uddduu  -1.179                                 2.08
101/010/002  ududud  -1.177                                 2.08
101/011/002  uudddu  -1.176                                 2.08
101/011/002  uudduu  -1.172                                 2.08
101/011/002  uuudud  -1.170                                 2.08
101/011/002  uddduu  -1.165                                 2.08
110/020/001  uudddu  -1.162                                 2.09
101/010/002  uuuddd  -1.161                                 2.08
101/010/002  uddduu  -1.153                                 2.08
101/011/002  uuuddd  -1.151                                 2.08

The order that is called the lowest from here on, polymorph S22
uudddu in 101/010/002

Orders of polymorph S22 that are left out of that ranking and of the fit
supercell    spins   above parallel (meV a primitive cell)  why
110/020/001  ududuu  284.170                                It lies far off the others' fit, as when an f shell's orbitals turn.

Heisenberg fit, E = −Σ J s·s′ over pairs of unit spins within 8.72 Å, polymorph S22: 32 orders, rms energy 0.825 meV, rms miss of an order that is left out 0.005 meV
pair   distance (Å)  pairs a cell  J (meV)  error (meV)
Au–Au  5.45–5.45     1             -0.543   0.001
Au–Co  6.27–6.27     1             -0.001   0.001
Au–Co  6.69–6.69     1             0.001    0.001
Au–Co  6.94–6.94     1             -0.000   0.001
Au–Co  7.18–7.18     1             -0.001   0.001
Au–Co  8.27–8.27     1             0.000    0.001
Au–Co  8.57–8.57     1             -0.000   0.001
Au–Yb  5.76–5.76     1             -0.007   0.001
Au–Yb  7.21–7.21     1             -0.000   0.001
Au–Yb  7.55–7.55     1             -0.000   0.001
Au–Yb  7.80–7.80     1             -0.019   0.001
Au–Yb  8.06–8.16     2             -0.000   0.001
Co–Co  5.45–5.45     1             -0.027   0.001
Co–Yb  6.64–6.64     1             0.001    0.001
Co–Yb  7.04–7.04     1             -0.005   0.001
Co–Yb  7.30–7.41     3             0.001    0.000
Co–Yb  8.08–8.08     1             -0.001   0.001
Yb–Yb  5.45–5.45     1             0.001    0.001

Our DFT code, HSE06, polymorph S22, the lowest order, run in supercell 101/010/002
Crystal: 92 atoms, lattice volume = 1279.540 Å³
Magnetization: 0.0000 μB (399.0000 up, 399.0000 down)
Absolute magnetization: 10.3259 μB (∫|ρ↑−ρ↓|, with the PAW one-centre terms)
E sigma→0 (E₀):  -165376.474773 eV

Our DFT code, HSE06, polymorph S22, a rival (ududud in 101/010/002), run in supercell 101/010/002
Crystal: 92 atoms, lattice volume = 1279.540 Å³
Magnetization: 0.0000 μB (399.0000 up, 399.0000 down)
Absolute magnetization: 10.3257 μB (∫|ρ↑−ρ↓|, with the PAW one-centre terms)
E sigma→0 (E₀):  -165376.474798 eV

That rival above the lowest order, polymorph S22. It is the closest among the orders that fit one supercell with the lowest, kept their moments before the hybrid and differ from it in the fitted pairs' alignments. The hybrid's difference is rounded to a hundredth of a meV
functional  meV a primitive cell
r²SCAN+U    0.010
HSE06       -0.010
other orders that lie below that rival in r²SCAN+U and weren't run in HSE06: 4, the nearest within 0.001 meV of the lowest


